# A search for the first reaction for F1-1: SrEuCdSe3O9

Its self-consistent runs, the preliminary ones and those for corrections included. Energies and band edges depend on the program, functional, cutoff and k-points
| Program | Functional | Cutoff (eV) | Cell | Å³/atom | k-points | Energy (eV) | Pressure (GPa) | Largest force (eV/Å) |
| --- | --- | --- | --- | --- | --- | --- | --- | --- |
| VASP | r2scan+rvv10 (spin) | 500 | Cd4Se4O12 | 13.596 | 10 | −228.21478 |  | 0.0965 |
| VASP | r2scan+rvv10 | 600 | Cd4Se4O12 | 13.405 | 8 | −228.22321 | 0.041 | 0.0242 |
| VASP | r2scan+rvv10 | 600 | Cd4Se4O12 | 13.405 | 20 | −228.22293 | 0.012 | 0.0241 |
| VASP | r2scan+rvv10 (spin) | 500 | Eu4Se4O12 | 14.646 | 8 | −322.65259 |  | 0.0907 |
| VASP | r2scan+rvv10 (spin) | 600 | Eu4Se4O12 | 14.347 | 12 | −322.75766 | −0.132 | 0.0106 |
| VASP | r2scan+rvv10 (spin) | 500 | Eu4Se4O12 | 14.347 | 18 | −322.68906 |  | 0.0256 |
| VASP | r2scan+rvv10 (spin) | 500 | Eu4Se4O12 | 14.347 | 18 | −322.69983 |  | 0.0247 |
| VASP | r2scan+rvv10 (spin) | 500 | Eu4Se4O12 | 14.347 | 18 | −322.69348 |  | 0.0276 |
| VASP | r2scan+rvv10 (spin) | 600 | Eu4Se4O12 | 14.347 | 42 | −322.75725 | −0.208 | 0.0087 |
| VASP | r2scan+rvv10 (spin) | 500 | Sr2Se2O6 | 15.346 | 14 | −123.10687 |  | 0.1273 |
| VASP | r2scan+rvv10 | 600 | Sr2Se2O6 | 15.009 | 11 | −123.12702 | −0.010 | 0.0089 |
| VASP | r2scan+rvv10 | 600 | Sr2Se2O6 | 15.009 | 48 | −123.12686 | −0.022 | 0.0089 |
| VASP | r2scan+rvv10 (spin) | 500 | Eu2Se2O6 | 14.699 | 14 | −161.32620 |  | 0.0882 |
| VASP | r2scan+rvv10 (spin) | 600 | Eu2Se2O6 | 14.272 | 22 | −161.38241 | 0.051 | 0.0328 |
| VASP | r2scan+rvv10 (spin) | 500 | Eu2Se2O6 | 14.272 | 32 | −161.34194 |  | 0.0313 |
| VASP | r2scan+rvv10 (spin) | 500 | Eu2Se2O6 | 14.272 | 32 | −161.35100 |  | 0.0396 |
| VASP | r2scan+rvv10 (spin) | 500 | Eu4Se4O12 | 14.272 | 20 | −322.69907 |  | 0.0684 |
| VASP | r2scan+rvv10 (spin) | 500 | Eu2Se2O6 | 14.272 | 35 | −161.34953 |  | 0.0193 |
| VASP | r2scan+rvv10 (spin) | 600 | Eu2Se2O6 | 14.272 | 105 | −161.38124 | 0.099 | 0.0125 |
| VASP | r2scan+rvv10 (spin) | 500 | Sr4Cd4Se8O24 | 16.444 | 5 | −473.91631 |  | 0.1078 |
| VASP | r2scan+rvv10 | 600 | Sr4Cd4Se8O24 | 16.000 | 4 | −473.97314 | 0.005 | 0.0200 |
| VASP | r2scan+rvv10 | 600 | Sr4Cd4Se8O24 | 16.000 | 17 | −473.97246 | −0.019 | 0.0185 |
| VASP | r2scan+rvv10 (spin) | 500 | Eu8Se4O24 | 13.245 | 6 | −588.05340 |  | 0.1374 |
| VASP | r2scan+rvv10 (spin) | 600 | Eu8Se4O24 | 13.107 | 6 | −588.12013 | −0.073 | 0.0037 |
| VASP | r2scan+rvv10 (spin) | 500 | Eu8Se4O24 | 13.107 | 10 | −587.95514 |  | 0.0290 |
| VASP | r2scan+rvv10 (spin) | 500 | Eu8Se4O24 | 13.107 | 10 | −588.07744 |  | 0.0084 |
| VASP | r2scan+rvv10 (spin) | 500 | Eu8Se4O24 | 13.107 | 10 | −587.97567 |  | 0.0383 |
| VASP | r2scan+rvv10 (spin) | 500 | Eu8Se4O24 | 13.107 | 10 | −587.98506 |  | 0.0298 |
| VASP | r2scan+rvv10 (spin) | 500 | Eu8Se4O24 | 13.107 | 10 | −587.98398 |  | 0.0318 |
| VASP | r2scan+rvv10 (spin) | 600 | Eu8Se4O24 | 13.107 | 18 | −588.12003 | 0.108 | 0.0040 |
| VASP | r2scan+rvv10 (spin) | 500 | Sr4Se8O20 | 16.312 | 7 | −358.86251 |  | 0.1989 |
| VASP | r2scan+rvv10 | 600 | Sr4Se8O20 | 15.556 | 6 | −359.01329 | 0.013 | 0.0342 |
| VASP | r2scan+rvv10 | 600 | Sr4Se8O20 | 15.556 | 31 | −359.01296 | 0.008 | 0.0344 |
| VASP | r2scan+rvv10 (spin) | 500 | Cd2Se4O10 | 15.263 | 10 | −169.97870 |  | 0.1429 |
| VASP | r2scan+rvv10 | 600 | Cd2Se4O10 | 14.676 | 8 | −170.02906 | 0.021 | 0.0061 |
| VASP | r2scan+rvv10 | 600 | Cd2Se4O10 | 14.676 | 32 | −170.03068 | 0.006 | 0.0062 |
| VASP | r2scan+rvv10 (spin) | 500 | Cd2Se2 | 28.817 | 10 | −70.71082 |  | 0.0145 |
| VASP | r2scan+rvv10 | 600 | Cd2Se2 | 28.473 | 8 | −70.68607 | 0.001 | 0.0010 |
| VASP | r2scan+rvv10 | 600 | Cd2Se2 | 28.473 | 24 | −70.72804 | −0.090 | 0.0140 |
